# Local structure and the atoms' vibrations: SbWS4F, polymorph S35

The nominal charges in SbWS4F are Sb +3, W +6, S -2 and F -1.

Local structure and the atoms' vibrations of polymorph S35: near contacts, from the learned potential's harmonic phonons
| Pair | Contacts in the primitive cell | Mean length (Å) | Static variance (Å²) | Thermal σ² at 20 K (Å²) | At 300 K | Range of lengths (Å) | Range of σ² at 300 K |
| --- | --- | --- | --- | --- | --- | --- | --- |
| Sb–F | 6 | 1.917 | 0.0002 | 0.0018 | 0.0022 | 1.905 to 1.950 | 0.0020 to 0.0028 |
| S–S | 6 | 2.067 | 0.0002 | 0.0023 | 0.0028 | 2.046 to 2.085 | 0.0028 to 0.0029 |
| Sb–S | 12 | 2.460 | 0.0001 | 0.0021 | 0.0035 | 2.443 to 2.475 | 0.0034 to 0.0038 |
| W–S | 36 | 2.399 | 0.0000 | 0.0017 | 0.0025 | 2.390 to 2.409 | 0.0024 to 0.0026 |

The atoms' vibrations in S35, where β is the reduced partition function ratio for a nominal isotope one unit heavier than the element's mean mass
| Element | Kinetic energy at 300 K (meV) | Mean force constant (N/m) | 1000 ln β per mass unit at 300 K | At 600 K |
| --- | --- | --- | --- | --- |
| F | 46.54 | 129 | 15.01 | 4.03 |
| S | 45.86 | 190 | 8.29 | 2.15 |
| Sb | 41.14 | 243 | 0.74 | 0.19 |
| W | 41.93 | 477 | 0.66 | 0.17 |

Limits and warnings
The motion is harmonic, so the peaks are symmetric. These values have no error bar of their own.
With the force constants interpolated between the supercell's own wave vectors, S35 has imaginary modes down to 0.11i THz, which are left out of any sum that meets them. At q = (1/8, 1/8, 3/8) in the conventional cell's reciprocal axes, interpolation gives 0.11i THz, and a supercell that holds that wave vector gives 0.31 THz. So that mode is an artefact of the interpolation.
In S35 41% of the rms force at 300 K isn't harmonic, so its values at that temperature and above are rough.
No separate long-range electric term is added to the phonons, so the splitting of longitudinal from transverse optical modes is missing at Γ and rough near it.

Wall time and hardware
The phonons, the pair distributions and the neutron spectra together, in the learned potential, for S35 (42 atoms in the cell): 20 s on one H100 and 20 CPU cores, both shared with up to five other calculations.
